# A comparison of magnetic orders under pressure for S1: MnAsTe4F

Its self-consistent runs, the preliminary ones and those for corrections included. Energies and band edges depend on the cutoff and k-points, and different programs and functionals share no zero
| Program | Functional | Cutoff (eV) | Cell | Å³/atom | k-points | Energy (eV) | Pressure (GPa) | Largest force (eV/Å) |
| --- | --- | --- | --- | --- | --- | --- | --- | --- |
| Our DFT code | r2scan+rvv10 (spin) | 500 | Mn4As4Te16F4 | 26.613 | 31 | −150194.78077 | −0.188 | 0.0011 |
| Our DFT code | r2scan+rvv10 (spin) | 500 | Mn4As4Te16F4 | 26.881 | 31 | −150194.76610 | −0.404 | 0.0011 |
| Our DFT code | r2scan+rvv10 (spin) | 500 | Mn4As4Te16F4 | 26.881 | 31 | −150194.74412 | −0.613 | 0.0006 |
| Our DFT code | r2scan+rvv10 (spin) | 500 | Mn4As4Te16F4 | 26.881 | 31 | −150194.76300 | −0.428 | 0.0007 |
| Our DFT code | r2scan+rvv10 (spin) | 500 | Mn4As4Te16F4 | 26.613 | 31 | −150194.77045 | −0.173 | 0.0004 |
| Our DFT code | r2scan+rvv10 (spin) | 500 | Mn4As4Te16F4 | 26.613 | 31 | −150194.77623 | −0.133 | 0.0020 |
| Our DFT code | r2scan+rvv10 (spin) | 500 | Mn4As4Te16F4 | 26.613 | 31 | −150194.77313 | −0.184 | 0.0021 |
| Our DFT code | r2scan+rvv10 (spin) | 500 | Mn4As4Te16F4 | 26.086 | 31 | −150194.76983 | 0.344 | 0.0013 |
| Our DFT code | r2scan+rvv10 (spin) | 500 | Mn4As4Te16F4 | 27.151 | 31 | −150194.74510 | −0.652 | 0.0017 |
| Our DFT code | r2scan+rvv10 (spin) | 500 | Mn4As4Te16F4 | 26.086 | 31 | −150194.77000 | 0.346 | 0.0013 |
| Our DFT code | r2scan+rvv10 (spin) | 500 | Mn4As4Te16F4 | 27.151 | 31 | −150194.74493 | −0.653 | 0.0017 |
| Our DFT code | r2scan+rvv10 (spin) | 500 | Mn4As4Te16F4 | 26.086 | 61 | −150194.75921 | 0.349 | 0.0079 |
| Our DFT code | r2scan+rvv10 (spin) | 500 | Mn4As4Te16F4 | 26.613 | 61 | −150194.77216 | −0.186 | 0.0046 |
| Our DFT code | r2scan+rvv10 (spin) | 500 | Mn4As4Te16F4 | 27.151 | 61 | −150194.73796 | −0.651 | 0.0044 |
| Our DFT code | r2scan+rvv10 (spin) | 500 | Mn4As4Te16F4 | 26.086 | 61 | −150194.66960 | 0.440 | 0.0468 |
| Our DFT code | r2scan+rvv10 (spin) | 500 | Mn4As4Te16F4 | 26.613 | 61 | −150194.68678 | −0.100 | 0.0446 |
| Our DFT code | r2scan+rvv10 (spin) | 500 | Mn4As4Te16F4 | 27.151 | 61 | −150194.65653 | −0.571 | 0.0425 |
